# Ordering by a cluster expansion and Monte Carlo: SrNb5Pt3

DFT here is VASP in r²SCAN+rVV10.

## The cells

The lattice of SrNb5Pt3 (F1), in its primitive cell (Å, degrees and fractional coordinates), with the shared sites' fillings Nb 0.625, Pt 0.375
Cmcm; a 4.651, b 4.688, c 15.845, α 98.5, β 90.0, γ 90.0
Nb/Pt 0.250 0.904 0.350
Nb/Pt 0.750 0.891 0.249
Nb/Pt 0.250 0.810 0.158
Sr 0.750 0.754 0.000
Nb/Pt 0.750 0.190 0.842
Nb/Pt 0.250 0.109 0.751
Nb/Pt 0.750 0.096 0.650
Nb/Pt 0.250 0.006 0.548
Nb/Pt 0.750 0.994 0.452
Nb/Pt 0.750 0.446 0.350
Nb/Pt 0.250 0.359 0.249
Nb/Pt 0.750 0.348 0.158
Sr 0.250 0.246 0.000
Nb/Pt 0.250 0.652 0.842
Nb/Pt 0.750 0.641 0.751
Nb/Pt 0.250 0.554 0.650
Nb/Pt 0.750 0.542 0.548
Nb/Pt 0.250 0.458 0.452

The last line of VASP's OSZICAR on the fine mesh, in eV for the primitive cell
F1-1, 36 atoms: 1 F= -.12253776E+04 E0= -.12253203E+04  d E =-.114631E+00
F1-20, 36 atoms: 1 F= -.12249564E+04 E0= -.12249004E+04  d E =-.112004E+00
O3, 18 atoms: 1 F= -.61144011E+03 E0= -.61141148E+03  d E =-.572777E-01
O4, 18 atoms: 1 F= -.61075697E+03 E0= -.61072183E+03  d E =-.702790E-01
O5, 18 atoms: 1 F= -.61047490E+03 E0= -.61043331E+03  d E =-.831634E-01
O6, 36 atoms: 1 F= -.12204850E+04 E0= -.12204089E+04  d E =-.152099E+00
O7, 18 atoms: 1 F= -.61019256E+03 E0= -.61015749E+03  d E =-.701426E-01
O8, 18 atoms: 1 F= -.61010488E+03 E0= -.61007355E+03  d E =-.626695E-01
O9, 18 atoms: 1 F= -.60990305E+03 E0= -.60986163E+03  d E =-.828491E-01
O10, 18 atoms: 1 F= -.60983529E+03 E0= -.60980094E+03  d E =-.686968E-01
O11, 18 atoms: 1 F= -.60966127E+03 E0= -.60963029E+03  d E =-.619702E-01
O12, 18 atoms: 1 F= -.60959213E+03 E0= -.60955610E+03  d E =-.720759E-01
O13, 18 atoms: 1 F= -.60958440E+03 E0= -.60955553E+03  d E =-.577484E-01
O14, 18 atoms: 1 F= -.60956359E+03 E0= -.60952598E+03  d E =-.752192E-01
O15, 18 atoms: 1 F= -.60947951E+03 E0= -.60943775E+03  d E =-.835234E-01
O16, 18 atoms: 1 F= -.60946332E+03 E0= -.60942846E+03  d E =-.697194E-01
O17, 18 atoms: 1 F= -.60946545E+03 E0= -.60942341E+03  d E =-.840824E-01
O18, 18 atoms: 1 F= -.60923271E+03 E0= -.60920324E+03  d E =-.589488E-01
O19, 18 atoms: 1 F= -.60920006E+03 E0= -.60916741E+03  d E =-.652924E-01
O20, 18 atoms: 1 F= -.60915834E+03 E0= -.60912392E+03  d E =-.688432E-01
O21, 18 atoms: 1 F= -.60874390E+03 E0= -.60871202E+03  d E =-.637573E-01
F1-SQS, 36 atoms: 1 F= -.12167503E+04 E0= -.12166775E+04  d E =-.145649E+00

Orderings in DFT, in meV per atom from the lowest. Those without an earlier name are named O with their rank
| Ordering | Atoms | Space group | Volume (Å³/atom) | Gap in r²SCAN+rVV10 (eV) | DFT | Predicted with it left out |
| --- | --- | --- | --- | --- | --- | --- |
| F1-1 | 36 | P1 | 18.64 | 0.000 | 0.00 | 36.67 |
| F1-20 | 36 | P1 | 18.64 | 0.000 | 11.66 | 14.67 |
| O3 | 18 | Pm | 18.71 | 0.000 | 69.37 | 83.33 |
| O4 | 18 | Pm | 18.92 | 0.000 | 107.68 | 103.82 |
| O5 | 18 | Pm | 18.69 | 0.000 | 123.71 | 99.34 |
| O6 | 36 | P1 | 18.80 | 0.000 | 136.43 | 120.08 |
| O7 | 18 | Pm | 18.66 | 0.000 | 139.04 | 145.41 |
| O8 | 18 | Amm2 | 18.55 | 0.000 | 143.70 | 118.80 |
| O9 | 18 | Pm | 18.70 | 0.000 | 155.47 | 155.50 |
| O10 | 18 | Amm2 | 18.65 | 0.000 | 158.85 | 136.34 |
| O11 | 18 | Pm | 18.90 | 0.000 | 168.33 | 176.51 |
| O12 | 18 | Pm | 18.84 | 0.000 | 172.45 | 169.73 |
| O13 | 18 | Pm | 18.83 | 0.000 | 172.48 | 174.90 |
| O14 | 18 | Pm | 18.98 | 0.000 | 174.12 | 187.58 |
| O15 | 18 | Pm | 19.24 | 0.000 | 179.02 | 177.33 |
| O16 | 18 | Pm | 18.91 | 0.000 | 179.54 | 183.21 |
| O17 | 18 | Pm | 18.58 | 0.000 | 179.82 | 145.90 |
| O18 | 18 | Pm | 18.65 | 0.000 | 192.05 | 193.19 |
| O19 | 18 | Pm | 18.85 | 0.000 | 194.04 | 194.00 |
| O20 | 18 | Pm | 19.31 | 0.000 | 196.46 | 217.69 |
| O21 | 18 | Pm | 19.31 | 0.000 | 219.34 | 266.76 |
| F1-SQS | 36 | P1 | 18.86 | 0.000 | 240.08 | 219.88 |

## The lowest new orderings as DFT relaxed them

O3: a 4.670, b 4.727, c 15.423, α 98.5, β 90.0, γ 90.0
Nb 0.750 0.504 0.648
Nb 0.250 0.630 0.751
Nb 0.750 0.680 0.839
Sr 0.250 0.760 0.004
Pt 0.250 0.329 0.154
Nb 0.750 0.378 0.246
Nb 0.250 0.430 0.352
Nb 0.750 0.457 0.449
Pt 0.250 0.558 0.552
Pt 0.250 0.101 0.656
Nb 0.750 0.098 0.751
Pt 0.250 0.182 0.850
Sr 0.750 0.262 0.005
Pt 0.750 0.834 0.151
Nb 0.250 0.875 0.245
Nb 0.750 0.925 0.352
Nb 0.250 0.999 0.464
Pt 0.750 0.965 0.553
Energy 69.37 meV per atom.

O4: a 4.646, b 4.741, c 15.630, α 98.4, β 90.0, γ 90.0
Nb 0.000 0.458 0.348
Pt 0.500 0.323 0.243
Nb 0.000 0.448 0.170
Sr 0.500 0.229 0.003
Pt 0.500 0.656 0.848
Nb 0.000 0.624 0.757
Nb 0.500 0.571 0.652
Nb 0.000 0.525 0.549
Nb 0.500 0.468 0.445
Nb 0.500 0.890 0.327
Pt 0.000 0.961 0.245
Pt 0.500 0.765 0.142
Sr 0.000 0.750 0.995
Pt 0.000 0.174 0.848
Nb 0.500 0.121 0.762
Nb 0.000 0.072 0.652
Pt 0.500 0.018 0.546
Nb 0.000 0.981 0.444
Energy 107.68 meV per atom.

O5: a 4.622, b 4.805, c 15.312, α 98.3, β 90.0, γ 90.0
Nb 0.000 0.420 0.346
Nb 0.500 0.370 0.243
Nb 0.000 0.331 0.151
Sr 0.500 0.234 0.987
Pt 0.500 0.617 0.838
Nb 0.000 0.687 0.754
Pt 0.500 0.523 0.644
Nb 0.000 0.578 0.555
Pt 0.500 0.450 0.452
Nb 0.500 0.915 0.356
Nb 0.000 0.869 0.242
Pt 0.500 0.826 0.150
Sr 0.000 0.757 0.989
Pt 0.000 0.234 0.846
Nb 0.500 0.081 0.752
Pt 0.000 0.158 0.656
Nb 0.500 0.995 0.562
Nb 0.000 0.988 0.454
Energy 123.71 meV per atom.

O6: a 4.746, b 9.386, c 15.376, α 98.9, β 89.9, γ 90.0
Nb 0.251 0.462 0.347
Nb 0.755 0.439 0.239
Pt 0.264 0.407 0.148
Sr 0.774 0.369 0.997
Pt 0.706 0.076 0.850
Pt 0.208 0.059 0.752
Nb 0.724 0.042 0.663
Pt 0.246 0.047 0.556
Nb 0.753 0.480 0.449
Nb 0.751 0.210 0.348
Nb 0.247 0.183 0.238
Pt 0.744 0.166 0.149
Sr 0.240 0.129 0.990
Pt 0.353 0.354 0.852
Pt 0.853 0.310 0.759
Nb 0.336 0.294 0.670
Nb 0.782 0.258 0.556
Nb 0.258 0.246 0.451
Nb 0.248 0.962 0.352
Nb 0.743 0.937 0.248
Pt 0.242 0.912 0.151
Sr 0.741 0.884 0.008
Nb 0.701 0.595 0.838
Nb 0.216 0.568 0.756
Pt 0.734 0.521 0.653
Nb 0.251 0.516 0.556
Nb 0.754 0.972 0.459
Nb 0.743 0.712 0.353
Nb 0.243 0.686 0.240
Pt 0.741 0.667 0.151
Sr 0.243 0.620 0.006
Nb 0.240 0.826 0.837
Nb 0.727 0.813 0.748
Nb 0.228 0.807 0.634
Pt 0.733 0.746 0.555
Pt 0.239 0.733 0.446
Energy 136.43 meV per atom.

O7: a 4.584, b 4.692, c 15.780, α 98.1, β 90.0, γ 90.0
Nb 0.000 0.902 0.339
Nb 0.500 0.958 0.230
Pt 0.000 0.767 0.149
Sr 0.500 0.734 0.995
Nb 0.500 0.162 0.848
Nb 0.000 0.117 0.758
Nb 0.500 0.067 0.651
Nb 0.000 0.016 0.547
Nb 0.500 0.970 0.442
Nb 0.500 0.456 0.340
Pt 0.000 0.322 0.242
Pt 0.500 0.428 0.151
Sr 0.000 0.216 0.024
Pt 0.000 0.663 0.853
Nb 0.500 0.617 0.758
Pt 0.000 0.564 0.649
Nb 0.500 0.518 0.547
Pt 0.000 0.470 0.454
Energy 139.04 meV per atom.

O8: a 4.554, b 4.551, c 16.265, α 98.0, β 90.0, γ 90.0
Nb 0.500 0.923 0.845
Nb 0.000 0.868 0.736
Pt 0.500 0.823 0.646
Sr 0.000 0.749 0.498
Nb 0.000 0.168 0.336
Nb 0.500 0.126 0.252
Nb 0.000 0.072 0.145
Nb 0.500 0.023 0.047
Nb 0.000 0.970 0.940
Nb 0.000 0.419 0.838
Nb 0.500 0.367 0.735
Pt 0.000 0.320 0.641
Sr 0.500 0.249 0.498
Pt 0.500 0.676 0.352
Pt 0.000 0.627 0.253
Pt 0.500 0.572 0.145
Pt 0.000 0.519 0.038
Nb 0.500 0.471 0.942
Energy 143.70 meV per atom.

O9: a 4.575, b 4.730, c 15.719, α 98.4, β 90.0, γ 90.0
Nb 0.000 0.529 0.660
Pt 0.500 0.677 0.758
Pt 0.000 0.562 0.846
Sr 0.500 0.773 0.973
Pt 0.500 0.335 0.151
Nb 0.000 0.380 0.247
Nb 0.500 0.434 0.354
Nb 0.000 0.489 0.457
Nb 0.500 0.537 0.561
Pt 0.500 0.091 0.653
Nb 0.000 0.027 0.768
Pt 0.500 0.222 0.847
Sr 0.000 0.260 0.004
Nb 0.000 0.832 0.152
Nb 0.500 0.880 0.242
Nb 0.000 0.932 0.345
Pt 0.500 0.985 0.448
Nb 0.000 0.024 0.559
Energy 155.47 meV per atom.

O10: a 4.565, b 4.606, c 16.125, α 90.0, β 98.1, γ 90.0
Nb 0.574 0.000 0.148
Pt 0.622 0.500 0.245
Pt 0.676 0.000 0.352
Sr 0.749 0.500 0.499
Pt 0.324 0.500 0.648
Nb 0.367 0.000 0.734
Nb 0.422 0.500 0.843
Pt 0.469 0.000 0.939
Nb 0.523 0.500 0.046
Nb 0.074 0.500 0.148
Nb 0.127 0.000 0.254
Nb 0.169 0.500 0.338
Sr 0.250 0.000 0.501
Pt 0.825 0.000 0.649
Nb 0.871 0.500 0.742
Nb 0.924 0.000 0.848
Nb 0.973 0.500 0.946
Pt 0.026 0.000 0.053
Energy 158.85 meV per atom.

O11: a 4.652, b 4.808, c 15.364, α 98.2, β 90.0, γ 90.0
Nb 0.000 0.904 0.351
Pt 0.500 0.934 0.245
Nb 0.000 0.730 0.169
Sr 0.500 0.793 0.003
Pt 0.500 0.200 0.846
Nb 0.000 0.102 0.757
Pt 0.500 0.111 0.652
Nb 0.000 0.987 0.550
Nb 0.500 0.975 0.449
Nb 0.500 0.444 0.336
Pt 0.000 0.290 0.242
Pt 0.500 0.402 0.145
Sr 0.000 0.260 0.999
Nb 0.000 0.675 0.841
Nb 0.500 0.650 0.752
Pt 0.000 0.505 0.647
Nb 0.500 0.524 0.547
Nb 0.000 0.460 0.444
Energy 168.33 meV per atom.

O12: a 4.643, b 4.756, c 15.549, α 99.0, β 90.0, γ 90.0
Nb 0.750 0.556 0.672
Pt 0.250 0.711 0.753
Pt 0.750 0.618 0.857
Sr 0.250 0.750 0.000
Pt 0.250 0.312 0.150
Nb 0.750 0.363 0.250
Pt 0.250 0.413 0.346
Pt 0.750 0.467 0.460
Nb 0.250 0.530 0.551
Nb 0.250 0.108 0.648
Pt 0.750 0.074 0.755
Nb 0.250 0.272 0.827
Sr 0.750 0.222 0.995
Nb 0.750 0.811 0.159
Nb 0.250 0.861 0.245
Nb 0.750 0.916 0.349
Nb 0.250 0.968 0.451
Nb 0.750 0.016 0.554
Energy 172.45 meV per atom.

O13: a 4.724, b 4.735, c 15.331, α 98.7, β 90.0, γ 90.0
Pt 0.500 0.099 0.655
Nb 0.000 0.106 0.750
Pt 0.500 0.183 0.850
Sr 0.000 0.263 0.998
Pt 0.000 0.842 0.146
Pt 0.500 0.885 0.258
Nb 0.000 0.928 0.348
Nb 0.500 0.003 0.468
Pt 0.000 0.974 0.550
Nb 0.000 0.514 0.646
Nb 0.500 0.632 0.750
Nb 0.000 0.685 0.838
Sr 0.500 0.765 0.006
Nb 0.500 0.343 0.172
Nb 0.000 0.387 0.240
Nb 0.500 0.434 0.354
Nb 0.000 0.457 0.446
Pt 0.500 0.555 0.550
Energy 172.48 meV per atom.

O14: a 4.641, b 4.805, c 15.466, α 97.8, β 90.0, γ 90.0
Pt 0.000 0.505 0.348
Pt 0.500 0.266 0.241
Pt 0.000 0.444 0.159
Sr 0.500 0.238 0.004
Nb 0.500 0.666 0.842
Nb 0.000 0.635 0.752
Nb 0.500 0.588 0.643
Nb 0.000 0.546 0.539
Nb 0.500 0.389 0.430
Pt 0.500 0.845 0.349
Nb 0.000 0.988 0.266
Nb 0.500 0.721 0.168
Sr 0.000 0.756 0.996
Pt 0.000 0.181 0.848
Nb 0.500 0.132 0.754
Nb 0.000 0.092 0.647
Nb 0.500 0.012 0.543
Pt 0.000 0.030 0.446
Energy 174.12 meV per atom.

O15: a 4.652, b 4.718, c 15.952, α 98.4, β 90.0, γ 90.0
Nb 0.000 0.425 0.348
Nb 0.500 0.377 0.243
Pt 0.000 0.346 0.154
Sr 0.500 0.264 0.008
Nb 0.500 0.620 0.834
Pt 0.000 0.690 0.749
Nb 0.500 0.519 0.658
Nb 0.000 0.534 0.553
Nb 0.500 0.477 0.455
Pt 0.500 0.927 0.358
Nb 0.000 0.884 0.240
Pt 0.500 0.831 0.158
Sr 0.000 0.769 0.008
Nb 0.000 0.228 0.821
Pt 0.500 0.069 0.751
Pt 0.000 0.092 0.640
Nb 0.500 0.007 0.555
Nb 0.000 0.974 0.445
Energy 179.02 meV per atom.

O16: a 4.583, b 4.803, c 15.615, α 97.9, β 90.0, γ 90.0
Nb 0.000 0.432 0.350
Nb 0.500 0.383 0.243
Pt 0.000 0.346 0.149
Sr 0.500 0.275 0.004
Nb 0.500 0.542 0.821
Pt 0.000 0.702 0.747
Pt 0.500 0.495 0.649
Pt 0.000 0.530 0.549
Nb 0.500 0.466 0.451
Nb 0.500 0.933 0.349
Nb 0.000 0.885 0.243
Nb 0.500 0.840 0.153
Sr 0.000 0.798 0.982
Pt 0.000 0.263 0.851
Pt 0.500 0.025 0.752
Nb 0.000 0.160 0.668
Nb 0.500 0.977 0.559
Nb 0.000 0.980 0.457
Energy 179.54 meV per atom.

O17: a 4.593, b 4.604, c 15.951, α 90.0, β 97.5, γ 90.0
Nb 0.928 0.500 0.349
Nb 0.872 0.000 0.238
Pt 0.775 0.500 0.150
Sr 0.743 0.000 0.003
Pt 0.171 0.000 0.852
Nb 0.132 0.500 0.758
Nb 0.078 0.000 0.650
Nb 0.041 0.500 0.553
Pt 0.981 0.000 0.450
Pt 0.459 0.000 0.340
Nb 0.318 0.500 0.238
Pt 0.337 0.000 0.150
Sr 0.233 0.500 0.002
Nb 0.665 0.500 0.847
Nb 0.629 0.000 0.757
Pt 0.580 0.500 0.648
Nb 0.529 0.000 0.549
Nb 0.474 0.500 0.443
Energy 179.82 meV per atom.

O18: a 4.662, b 4.740, c 15.372, α 98.8, β 90.0, γ 90.0
Nb 0.750 0.483 0.646
Nb 0.250 0.629 0.749
Nb 0.750 0.682 0.837
Sr 0.250 0.757 1.000
Nb 0.250 0.337 0.159
Nb 0.750 0.383 0.244
Pt 0.250 0.450 0.358
Nb 0.750 0.441 0.449
Pt 0.250 0.559 0.551
Pt 0.250 0.106 0.653
Nb 0.750 0.093 0.752
Pt 0.250 0.184 0.851
Sr 0.750 0.261 1.000
Pt 0.750 0.837 0.150
Nb 0.250 0.889 0.245
Nb 0.750 0.926 0.356
Nb 0.250 0.008 0.466
Pt 0.750 0.942 0.556
Energy 192.05 meV per atom.

## Every temperature

Canonical Monte Carlo (mchammer), cooling 16 boxes of 6×6×2 cells with 1152 shared sites, for about 340 kept sweeps at each temperature. Energies are from the lowest ordering in DFT, and ± is the standard error over the boxes. Vibrations are left out. The random limit has 241.30 meV per atom (its height over that ordering's fitted energy varies by ± 21.40 over refits), and an entropy of 0.5881 k per atom, from which the rest is integrated. Its error grows on cooling, and can take it below zero
| T (K) | Energy (meV/atom) | Heat capacity (k per shared site) | Entropy (k/atom) | Free energy (meV/atom) |
| --- | --- | --- | --- | --- |
| 40000 | 217.89 ± 0.13 | 0.008 ± 0.000 | 0.5847 | −1797.40 |
| 16000 | 181.34 ± 0.16 | 0.051 ± 0.002 | 0.5661 | −599.19 |
| 9000 | 133.41 ± 0.14 | 0.151 ± 0.002 | 0.5178 | −268.19 |
| 7563 | 113.92 ± 0.07 | 0.207 ± 0.004 | 0.4903 | −205.63 |
| 7272 | 109.21 ± 0.08 | 0.215 ± 0.003 | 0.4829 | −193.42 |
| 6981 | 104.24 ± 0.08 | 0.227 ± 0.003 | 0.4748 | −181.41 |
| 6691 | 98.98 ± 0.09 | 0.239 ± 0.003 | 0.4659 | −169.65 |
| 6400 | 93.50 ± 0.14 | 0.257 ± 0.004 | 0.4562 | −158.09 |
| 6000 | 85.53 ± 0.08 | 0.276 ± 0.004 | 0.4413 | −142.62 |
| 5818 | 81.54 ± 0.07 | 0.276 ± 0.003 | 0.4334 | −135.76 |
| 5527 | 75.28 ± 0.07 | 0.289 ± 0.004 | 0.4206 | −125.04 |
| 5236 | 68.85 ± 0.07 | 0.293 ± 0.002 | 0.4067 | −114.67 |
| 4945 | 62.22 ± 0.08 | 0.297 ± 0.005 | 0.3916 | −104.65 |
| 4654 | 55.83 ± 0.07 | 0.294 ± 0.004 | 0.3761 | −95.02 |
| 4000 | 41.73 ± 0.09 | 0.264 ± 0.004 | 0.3381 | −74.81 |
| 3000 | 24.48 ± 0.08 | 0.181 ± 0.005 | 0.2797 | −47.83 |
| 2400 | 16.59 ± 0.05 | 0.169 ± 0.005 | 0.2454 | −34.16 |
| 2000 | 10.22 ± 0.15 | 0.278 ± 0.011 | 0.2115 | −26.23 |
| 1700 | 1.79 ± 0.16 | 0.305 ± 0.016 | 0.1583 | −21.40 |
| 1450 | −3.44 ± 0.09 | 0.206 ± 0.019 | 0.1195 | −18.37 |
| 1200 | −7.30 ± 0.10 | 0.144 ± 0.012 | 0.0854 | −16.13 |
| 1050 | −8.96 ± 0.11 | 0.118 ± 0.011 | 0.0682 | −15.13 |
| 900 | −10.08 ± 0.11 | 0.062 ± 0.005 | 0.0547 | −14.33 |
| 780 | −10.94 ± 0.11 | 0.040 ± 0.003 | 0.0429 | −13.82 |
| 680 | −11.42 ± 0.10 | 0.039 ± 0.007 | 0.0352 | −13.48 |
| 600 | −11.66 ± 0.09 | 0.031 ± 0.006 | 0.0308 | −13.25 |
| 520 | −11.88 ± 0.09 | 0.014 ± 0.002 | 0.0262 | −13.05 |
| 450 | −12.01 ± 0.09 | 0.015 ± 0.003 | 0.0231 | −12.90 |
| 390 | −12.08 ± 0.08 | 0.008 ± 0.001 | 0.0210 | −12.79 |
| 340 | −12.16 ± 0.08 | 0.007 ± 0.001 | 0.0184 | −12.71 |
| 300 | −12.17 ± 0.07 | 0.007 ± 0.002 | 0.0184 | −12.64 |
| 260 | −12.23 ± 0.07 | 0.004 ± 0.001 | 0.0156 | −12.58 |
| 225 | −12.27 ± 0.07 | 0.003 ± 0.001 | 0.0140 | −12.54 |
| 195 | −12.28 ± 0.06 | 0.002 ± 0.001 | 0.0132 | −12.50 |
| 170 | −12.28 ± 0.06 | 0.002 ± 0.001 | 0.0130 | −12.47 |
| 145 | −12.29 ± 0.06 | 0.002 ± 0.001 | 0.0123 | −12.45 |
| 125 | −12.30 ± 0.07 | 0.000 ± 0.000 | 0.0121 | −12.43 |
| 105 | −12.30 ± 0.06 | 0.001 ± 0.000 | 0.0117 | −12.41 |
| 90 | −12.30 ± 0.06 | 0.000 ± 0.000 | 0.0116 | −12.39 |
| 75 | −12.30 ± 0.06 | 0.000 ± 0.000 | 0.0115 | −12.38 |
| 62 | −12.30 ± 0.06 | 0.000 ± 0.000 | 0.0113 | −12.36 |
| 50 | −12.30 ± 0.06 | 0.000 ± 0.000 | 0.0111 | −12.35 |
| 40 | −12.30 ± 0.06 | 0.000 ± 0.000 | 0.0111 | −12.34 |

Order of Nb/Pt in those boxes. α is the Warren–Cowley parameter of a shell, with its number of neighbours: negative where unlike neighbours are commoner than by chance. The strongest wave's share of the occupations' variance, and the correlation beyond a quarter of the box along each axis (a root mean square), are near 0 without long-range order. Both leave out the order that comes from each element's preference for kinds of site, which the next table has, so they are also 0 in a crystal that is fully ordered in that way
| T (K) | α at 2.80 Å (7) | α at 3.14 Å (3.5) | α at 3.43 Å (2) | α at 4.58 Å (10) | α at 4.96 Å (0.25) | Strongest wave | Far along a | Far along b | Far along c |
| --- | --- | --- | --- | --- | --- | --- | --- | --- | --- |
| 40000 | 0.007 | 0.004 | 0.013 | 0.006 | −0.057 | 0.044 | 0.03 | 0.03 | 0.03 |
| 16000 | 0.016 | 0.028 | 0.062 | 0.026 | −0.055 | 0.042 | 0.03 | 0.03 | 0.03 |
| 9000 | 0.025 | 0.097 | 0.174 | 0.074 | 0.097 | 0.038 | 0.03 | 0.03 | 0.03 |
| 7563 | 0.025 | 0.137 | 0.234 | 0.100 | 0.209 | 0.035 | 0.03 | 0.03 | 0.03 |
| 7272 | 0.025 | 0.146 | 0.249 | 0.107 | 0.240 | 0.035 | 0.03 | 0.03 | 0.03 |
| 6981 | 0.024 | 0.157 | 0.266 | 0.114 | 0.272 | 0.034 | 0.02 | 0.02 | 0.03 |
| 6691 | 0.023 | 0.169 | 0.284 | 0.123 | 0.309 | 0.033 | 0.02 | 0.02 | 0.03 |
| 6400 | 0.023 | 0.182 | 0.304 | 0.132 | 0.350 | 0.032 | 0.02 | 0.02 | 0.02 |
| 6000 | 0.021 | 0.202 | 0.334 | 0.146 | 0.413 | 0.031 | 0.02 | 0.02 | 0.02 |
| 5818 | 0.020 | 0.213 | 0.351 | 0.153 | 0.447 | 0.031 | 0.02 | 0.02 | 0.02 |
| 5527 | 0.018 | 0.229 | 0.375 | 0.165 | 0.497 | 0.030 | 0.02 | 0.02 | 0.02 |
| 5236 | 0.015 | 0.246 | 0.401 | 0.178 | 0.554 | 0.029 | 0.02 | 0.02 | 0.02 |
| 4945 | 0.012 | 0.264 | 0.430 | 0.192 | 0.614 | 0.027 | 0.02 | 0.02 | 0.02 |
| 4654 | 0.009 | 0.282 | 0.456 | 0.205 | 0.669 | 0.026 | 0.02 | 0.02 | 0.02 |
| 4000 | −0.002 | 0.326 | 0.520 | 0.238 | 0.804 | 0.024 | 0.02 | 0.02 | 0.02 |
| 3000 | −0.027 | 0.387 | 0.603 | 0.287 | 0.949 | 0.023 | 0.02 | 0.02 | 0.02 |
| 2400 | −0.043 | 0.420 | 0.647 | 0.316 | 0.988 | 0.025 | 0.02 | 0.02 | 0.02 |
| 2000 | −0.046 | 0.451 | 0.692 | 0.346 | 0.997 | 0.038 | 0.03 | 0.03 | 0.03 |
| 1700 | −0.033 | 0.485 | 0.763 | 0.391 | 1.000 | 0.091 | 0.09 | 0.09 | 0.09 |
| 1450 | −0.028 | 0.513 | 0.807 | 0.421 | 1.000 | 0.121 | 0.13 | 0.11 | 0.11 |
| 1200 | −0.021 | 0.525 | 0.838 | 0.439 | 1.000 | 0.137 | 0.16 | 0.13 | 0.13 |
| 1050 | −0.014 | 0.524 | 0.845 | 0.444 | 1.000 | 0.139 | 0.17 | 0.13 | 0.13 |
| 900 | −0.010 | 0.524 | 0.853 | 0.448 | 1.000 | 0.141 | 0.17 | 0.14 | 0.14 |
| 780 | −0.006 | 0.520 | 0.852 | 0.449 | 1.000 | 0.141 | 0.18 | 0.14 | 0.14 |
| 680 | −0.005 | 0.525 | 0.856 | 0.453 | 1.000 | 0.142 | 0.19 | 0.14 | 0.14 |
| 600 | −0.005 | 0.526 | 0.859 | 0.455 | 1.000 | 0.143 | 0.20 | 0.13 | 0.14 |
| 520 | −0.006 | 0.538 | 0.861 | 0.460 | 1.000 | 0.144 | 0.20 | 0.14 | 0.14 |
| 450 | −0.005 | 0.536 | 0.861 | 0.460 | 1.000 | 0.144 | 0.20 | 0.14 | 0.14 |
| 390 | −0.004 | 0.535 | 0.861 | 0.459 | 1.000 | 0.143 | 0.20 | 0.13 | 0.14 |
| 340 | −0.001 | 0.536 | 0.859 | 0.459 | 1.000 | 0.143 | 0.20 | 0.13 | 0.14 |
| 300 | −0.002 | 0.536 | 0.860 | 0.459 | 1.000 | 0.143 | 0.20 | 0.13 | 0.14 |
| 260 | −0.001 | 0.538 | 0.861 | 0.460 | 1.000 | 0.143 | 0.21 | 0.13 | 0.14 |
| 225 | −0.001 | 0.539 | 0.861 | 0.460 | 1.000 | 0.143 | 0.21 | 0.13 | 0.14 |
| 195 | −0.001 | 0.539 | 0.862 | 0.460 | 1.000 | 0.143 | 0.21 | 0.13 | 0.14 |
| 170 | −0.001 | 0.539 | 0.862 | 0.460 | 1.000 | 0.143 | 0.21 | 0.13 | 0.14 |
| 145 | −0.001 | 0.539 | 0.862 | 0.460 | 1.000 | 0.143 | 0.21 | 0.13 | 0.14 |
| 125 | −0.001 | 0.539 | 0.863 | 0.460 | 1.000 | 0.143 | 0.21 | 0.13 | 0.14 |
| 105 | 0.000 | 0.539 | 0.863 | 0.460 | 1.000 | 0.143 | 0.21 | 0.13 | 0.14 |
| 90 | 0.000 | 0.539 | 0.863 | 0.460 | 1.000 | 0.143 | 0.21 | 0.13 | 0.14 |
| 75 | 0.000 | 0.540 | 0.863 | 0.461 | 1.000 | 0.143 | 0.21 | 0.13 | 0.14 |
| 62 | 0.000 | 0.539 | 0.863 | 0.460 | 1.000 | 0.143 | 0.21 | 0.13 | 0.14 |
| 50 | 0.000 | 0.539 | 0.863 | 0.460 | 1.000 | 0.143 | 0.21 | 0.13 | 0.14 |
| 40 | 0.000 | 0.539 | 0.863 | 0.460 | 1.000 | 0.143 | 0.21 | 0.13 | 0.14 |

The three sizes side by side, as 4×4×1 / 6×4×2 / 6×6×2 cells, with about 2667 / 632 / 340 kept sweeps at each temperature. A larger box whose energy stays above a smaller one's may have fallen out of equilibrium, and its entropy is then too high
| T (K) | Energy (meV/atom) | Heat capacity (k per shared site) | Strongest wave of Nb/Pt |
| --- | --- | --- | --- |
| 40000 | 217.92 / 217.84 / 217.89 | 0.01 / 0.01 / 0.01 | 0.17 / 0.06 / 0.04 |
| 16000 | 180.89 / 180.78 / 181.34 | 0.05 / 0.05 / 0.05 | 0.16 / 0.06 / 0.04 |
| 9000 | 133.04 / 133.45 / 133.41 | 0.15 / 0.15 / 0.15 | 0.14 / 0.05 / 0.04 |
| 7563 | 113.64 / 113.87 / 113.92 | 0.20 / 0.21 / 0.21 | 0.13 / 0.05 / 0.04 |
| 7272 | 109.40 / 109.19 / 109.21 | 0.22 / 0.22 / 0.22 | 0.13 / 0.05 / 0.03 |
| 6981 | 104.05 / 104.20 / 104.24 | 0.23 / 0.23 / 0.23 | 0.13 / 0.05 / 0.03 |
| 6691 | 99.08 / 99.03 / 98.98 | 0.24 / 0.24 / 0.24 | 0.13 / 0.05 / 0.03 |
| 6400 | 93.40 / 93.53 / 93.50 | 0.25 / 0.25 / 0.26 | 0.12 / 0.05 / 0.03 |
| 6000 | 85.55 / 85.32 / 85.53 | 0.27 / 0.27 / 0.28 | 0.12 / 0.04 / 0.03 |
| 5818 | 81.69 / 81.62 / 81.54 | 0.27 / 0.28 / 0.28 | 0.11 / 0.04 / 0.03 |
| 5527 | 75.44 / 75.31 / 75.28 | 0.29 / 0.29 / 0.29 | 0.11 / 0.04 / 0.03 |
| 5236 | 68.78 / 69.03 / 68.85 | 0.29 / 0.29 / 0.29 | 0.11 / 0.04 / 0.03 |
| 4945 | 62.49 / 62.29 / 62.22 | 0.30 / 0.29 / 0.30 | 0.10 / 0.04 / 0.03 |
| 4654 | 56.22 / 55.93 / 55.83 | 0.29 / 0.29 / 0.29 | 0.10 / 0.04 / 0.03 |
| 4000 | 42.12 / 41.88 / 41.73 | 0.26 / 0.26 / 0.26 | 0.09 / 0.03 / 0.02 |
| 3000 | 25.27 / 24.52 / 24.48 | 0.17 / 0.18 / 0.18 | 0.08 / 0.03 / 0.02 |
| 2400 | 18.17 / 16.67 / 16.59 | 0.15 / 0.17 / 0.17 | 0.08 / 0.03 / 0.03 |
| 2000 | 13.67 / 10.21 / 10.22 | 0.14 / 0.27 / 0.28 | 0.09 / 0.05 / 0.04 |
| 1700 | 10.27 / 2.03 / 1.79 | 0.17 / 0.30 / 0.30 | 0.09 / 0.10 / 0.09 |
| 1450 | 6.91 / −3.01 / −3.44 | 0.18 / 0.21 / 0.21 | 0.10 / 0.12 / 0.12 |
| 1200 | 3.63 / −6.59 / −7.30 | 0.17 / 0.15 / 0.14 | 0.12 / 0.14 / 0.14 |
| 1050 | 1.72 / −8.41 / −8.96 | 0.16 / 0.12 / 0.12 | 0.13 / 0.14 / 0.14 |
| 900 | −0.02 / −9.65 / −10.08 | 0.14 / 0.09 / 0.06 | 0.14 / 0.14 / 0.14 |
| 780 | −1.12 / −10.61 / −10.94 | 0.12 / 0.06 / 0.04 | 0.15 / 0.14 / 0.14 |
| 680 | −2.01 / −11.14 / −11.42 | 0.09 / 0.03 / 0.04 | 0.15 / 0.14 / 0.14 |
| 600 | −2.56 / −11.44 / −11.66 | 0.08 / 0.04 / 0.03 | 0.16 / 0.14 / 0.14 |
| 520 | −2.95 / −11.74 / −11.88 | 0.05 / 0.02 / 0.01 | 0.16 / 0.14 / 0.14 |
| 450 | −3.25 / −11.82 / −12.01 | 0.04 / 0.01 / 0.01 | 0.17 / 0.14 / 0.14 |
| 390 | −3.42 / −11.90 / −12.08 | 0.03 / 0.01 / 0.01 | 0.17 / 0.14 / 0.14 |
| 340 | −3.57 / −11.99 / −12.16 | 0.03 / 0.01 / 0.01 | 0.17 / 0.14 / 0.14 |
| 300 | −3.64 / −12.03 / −12.17 | 0.02 / 0.01 / 0.01 | 0.17 / 0.14 / 0.14 |
| 260 | −3.65 / −12.06 / −12.23 | 0.02 / 0.00 / 0.00 | 0.17 / 0.14 / 0.14 |
| 225 | −3.75 / −12.06 / −12.27 | 0.01 / 0.00 / 0.00 | 0.17 / 0.14 / 0.14 |
| 195 | −3.76 / −12.10 / −12.28 | 0.01 / 0.00 / 0.00 | 0.17 / 0.14 / 0.14 |
| 170 | −3.80 / −12.11 / −12.28 | 0.01 / 0.00 / 0.00 | 0.17 / 0.14 / 0.14 |
| 145 | −3.81 / −12.11 / −12.29 | 0.01 / 0.00 / 0.00 | 0.17 / 0.14 / 0.14 |
| 125 | −3.82 / −12.12 / −12.30 | 0.01 / 0.00 / 0.00 | 0.17 / 0.14 / 0.14 |
| 105 | −3.83 / −12.12 / −12.30 | 0.00 / 0.00 / 0.00 | 0.17 / 0.14 / 0.14 |
| 90 | −3.84 / −12.12 / −12.30 | 0.01 / 0.00 / 0.00 | 0.17 / 0.14 / 0.14 |
| 75 | −3.84 / −12.12 / −12.30 | 0.00 / 0.00 / 0.00 | 0.17 / 0.14 / 0.14 |
| 62 | −3.84 / −12.12 / −12.30 | 0.01 / 0.00 / 0.00 | 0.17 / 0.14 / 0.14 |
| 50 | −3.85 / −12.12 / −12.30 | 0.00 / 0.00 / 0.00 | 0.17 / 0.14 / 0.14 |
| 40 | −3.85 / −12.12 / −12.30 | 0.00 / 0.00 / 0.00 | 0.17 / 0.14 / 0.14 |
